# The study of a defect in HSE06 for F2-1: K2Na5Li19Cu4Ag2Cl32

Its self-consistent runs, the preliminary ones and those for corrections included. Energies and band edges depend on the cutoff and k-points, and different programs and functionals share no zero. A gap that is reported also takes in k-points off these meshes
| Program | Functional | Cutoff (eV) | Cell | Å³/atom | k-points | Energy (eV) | Band edges on its mesh (eV) | Pressure (GPa) | Largest force (eV/Å) |
| --- | --- | --- | --- | --- | --- | --- | --- | --- | --- |
| Our DFT code | r2scan+rvv10 | 500 | K2Na5Li19Ag2Cu4Cl32 | 18.654 | 7 | −90911.24999 | 4.9479 7.3602 | 0.040 | 0.0340 |
| Our DFT code | r2scan+rvv10 | 500 | K2Na5Li19Ag2Cu4Cl32 | 18.683 | 7 | −90911.25338 | 4.9310 7.3324 | −0.005 | 0.0079 |
| Our DFT code | r2scan+rvv10 | 500 | K2Na5Li19Ag2Cu4Cl32 | 18.683 | 23 | −90911.25343 | 4.9315 7.3325 | −0.005 | 0.0079 |
| Our DFT code | r2scan (the frozen core as stored) | 500 | K2Na5Li19Ag2Cu4Cl32 | 18.683 | 7 | −90944.55613 | 4.9469 7.3850 | 0.730 | 0.0164 |
| Our DFT code | r2scan (the frozen core as stored) | 500 | K2Na5Li19Ag2Cu4Cl32 | 18.683 | 23 | −90944.55618 | 4.9473 7.3850 | 0.730 | 0.0164 |
| Our DFT code | r2scan (the frozen core as stored) | 500 | K2Na5Li19Ag2Cu4Cl32 | 18.683 | 23 | −90944.55618 | 4.9473 7.3850 |  |  |
| Our DFT code | hse06 (the frozen core as stored) | 500 | K2Na5Li19Ag2Cu4Cl32 | 18.683 | 3 | −90753.61086 | 3.8060 7.5955 |  |  |
| Our DFT code | r2scan (the frozen core as stored) | 500 | K2Na5Li19Ag2Cu4Cl32 | 18.683 | 10 | −90944.55620 | 4.9475 7.3850 | 0.730 | 0.0164 |
| VASP | r2scan | 330 | K2Na5Li19Ag2Cu4Cl32 | 18.683 | 10 | −466.49742 |  | 0.715 | 0.0679 |
| VASP | r2scan+rvv10 | 330 | K2Na5Li19Ag2Cu4Cl32 | 18.683 | 10 | −456.01707 |  | −0.008 | 0.0621 |
| Our DFT code | r2scan | 500 | K2Na5Li19Ag2Cu4Cl32 | 18.683 | 7 | −90944.57577 | 4.9497 7.3912 | 0.748 | 0.0158 |
| Our DFT code | r2scan | 500 | K2Na5Li19Ag2Cu4Cl32 | 18.683 | 23 | −90944.57582 | 4.9502 7.3912 | 0.748 | 0.0158 |
| Our DFT code | r2scan | 500 | K2Na5Li19Ag2Cu4Cl32 | 18.683 | 7 | −90944.57577 | 4.9497 7.3912 |  |  |
| Our DFT code | r2scan | 500 | K2Na5Li19Ag2Cu4Cl32 | 18.683 | 10 | −90944.57583 | 4.9502 7.3912 |  |  |

Its other runs
| Program | Run | Functional | Cutoff or basis | Atoms | k-mesh | Charge | Energy (eV) | Levels round the gap (eV) |
| --- | --- | --- | --- | --- | --- | --- | --- | --- |
| VASP | supercell | pbesol | 300 eV | 64 | one point |  | −232.63575 | 2.440 2.736 4.993 5.932 |
| VASP | supercell | pbesol | 300 eV | 65 | one point | +1 | −238.66533 | 2.508 2.776 4.826 5.747 |
| VASP | supercell | pbesol | 300 eV | 65 | one point | +1 | −238.91255 | 2.520 2.804 4.749 5.674 |
| VASP | supercell | pbesol | 300 eV | 65 | one point | +3 | −243.07370 | 1.649 1.710 1.778 4.803 |
| VASP | supercell | pbesol | 300 eV | 65 | one point | +3 | −243.27611 | 1.698 1.736 1.793 4.734 |
| VASP | supercell | pbesol | 300 eV | 65 | one point | -1 | −231.27953 | 2.585 3.139 5.021 5.910 |
| VASP | supercell | pbesol | 300 eV | 65 | one point | -1 | −230.07998 | 3.004 3.533 5.103 5.817 |
| VASP | supercell | pbesol | 300 eV | 65 | one point | -3 | −222.70518 | 2.961 3.668 5.130 5.689 |
| VASP | supercell | pbesol | 300 eV | 65 | one point | -3 | −222.16372 | 2.947 3.734 5.223 5.689 |
| VASP | supercell | pbesol | 300 eV | 65 | one point | -2 | −226.99524 | 2.973 4.041 5.543 5.929; 2.578 3.037 4.314 5.632 |
| VASP | supercell | pbesol | 300 eV | 65 | one point |  | −234.76043 | 2.853 3.566 5.576 5.697; 2.512 2.860 3.801 5.665 |
| VASP | supercell | pbesol | 300 eV | 65 | one point |  | −234.54396 | 2.682 3.183 5.034 5.897; 2.607 2.700 3.404 5.141 |
| VASP | supercell | pbesol | 300 eV | 65 | one point | +2 | −241.40621 | 2.030 2.115 4.725 5.739; 2.125 2.196 2.312 4.730 |
| VASP | supercell | r2scan+rvv10 | 330 eV | 64 | one point |  | −456.04575 | 2.323 2.712 5.370 6.202 |
| VASP | supercell | r2scan+rvv10 | 330 eV | 65 | one point | +1 | −468.35113 | 2.445 2.809 4.969 5.991 |
| VASP | supercell | r2scan+rvv10 | 330 eV | 65 | one point | -1 | −460.45689 | 2.474 3.128 5.143 6.135 |
| VASP | supercell | r2scan+rvv10 | 330 eV | 65 | one point |  | −464.22924 | 2.841 3.497 5.735 5.880; 2.415 2.848 3.966 5.884 |
